# Excerpts of the magnetic runs: Ga3CoCl6 (part 5 of 5)

These runs are our DFT code's, and start from VASP's structure. Unless another functional is named they are based on r²SCAN, with a Hubbard U where the polymorph has one.

The nominal charges in Ga3CoCl6 are Ga +1, Co +3 and Cl -1.

Our DFT code, the lowest of the runs with spin–orbit coupling, polymorph S26. Fully relativistic potentials give this energy a zero of its own.
  R²SCAN+U gives a shell that isn't half full too little orbital moment, in an f shell by several times, so its orbital and total
  moments here are unreliable
Magnetization: |M| = 0.0000 μB,  M = (+0.0000, -0.0000, -0.0000) μB
E sigma→0 (E₀):  -184005.462400 eV
--- Hubbard shell moments (per corrected site; Tr N in electrons; μ in μ_B) ---
  shell 0 (Co): Tr N=7.1672  μ_S=(+0.6955, +2.0998, +1.7344)  μ_L=(+0.0263, +0.0771, +0.0625)  μ=(+0.7217, +2.1769, +1.7968)
  shell 1 (Co): Tr N=7.8594  μ_S=(+0.3811, +1.1516, +0.9511)  μ_L=(+0.0162, +0.0503, +0.0401)  μ=(+0.3973, +1.2019, +0.9912)
  shell 2 (Co): Tr N=7.1773  μ_S=(+0.6930, +2.0925, +1.7283)  μ_L=(+0.0281, +0.0780, +0.0616)  μ=(+0.7212, +2.1704, +1.7899)
  shell 3 (Co): Tr N=7.8462  μ_S=(-0.3950, -1.1945, -0.9860)  μ_L=(-0.0167, -0.0499, -0.0404)  μ=(-0.4117, -1.2444, -1.0264)
  shell 4 (Co): Tr N=7.1672  μ_S=(-0.6955, -2.0998, -1.7344)  μ_L=(-0.0263, -0.0771, -0.0625)  μ=(-0.7217, -2.1769, -1.7968)
  (the other shells' lines are left out)

Our DFT code, high-frequency dielectric response in HSE06, polymorph S26
The run left the spins that it started with, so it sets no share of exact exchange, and the final method is HSE06+D4.

On the structure relaxed in HSE06+D4, polymorph S26 (80 atoms, P1, 23.284 Å³ an atom). The gaps are between the points of a coarse k-mesh, and so are upper limits
method and order          E (eV)         gap (eV)  net moment (μB)  moments (μB)
HSE06+D4, lowest order    -183738.13028  3.12      0.0              Co +2.66,+0.01,+2.65,-0.00,-2.66,-0.01,-2.65,+0.00
HSE06+D4, parallel spins  -183738.13022  3.113     12.0             Co +2.66,+0.01,+2.65,+0.00,+2.66,+0.01,+2.65,+0.00
runs in which some moments turned over or changed size, to under a third, and which so ended in another state than they started in: that relaxation

The lowest order's own cell after that relaxation, and its moments over 0.3 μB, polymorph S26. Some moments turned over or were lost in that relaxation, so this is no longer the lowest order
a =  -3.9696   9.1645  -0.0003  (Å; length 9.987)
b =   0.7279   1.1422  13.1394  (Å; length 13.209)
c =  11.4809   9.2161   0.0403  (Å; length 14.722)
element  fractional position   moment (μB)
Co       0.5636 0.0315 0.4611  +2.66
Co       0.7885 0.5107 0.7802  +2.65
Co       0.0636 0.0315 0.9611  -2.66
Co       0.2885 0.5107 0.2802  -2.65

Our DFT code, HSE06+D4, polymorph S26: the lowest order once more, with slower mixing and whole bands filled, since none of the final hybrid runs ended in it. It is on the structure that r²SCAN+U+D4 relaxed, at 500 eV and on a 2×1×1 k-mesh
Crystal: 80 atoms, lattice volume = 1990.374 Å³
Magnetization: 0.0000 μB (392.0000 up, 392.0000 down)
Absolute magnetization: 15.7866 μB (∫|ρ↑−ρ↓|, with the PAW one-centre terms)
E sigma→0 (E₀):  -183736.276647 eV
gap on that mesh (eV): 2.474
element  moment in r²SCAN+U (μB)  in HSE06 (μB)
Co       +2.75                    +2.68
Co       +1.50                    +0.22
Co       +2.75                    +2.68
Co       -1.54                    -0.72
Co       -2.75                    -2.68
Co       -1.50                    -0.22
Co       -2.75                    -2.68
Co       +1.54                    +0.72
runs in which some moments turned over or changed size, to under a third, and which so ended in another state than they started in: this one

Starting structure, polymorph S28, as r²SCAN+rVV10 relaxed it
atoms  volume (Å³ an atom)
40     23.987

Our DFT code, linear response in r²SCAN+U, polymorph S28, in a first state, with U in = Co 4.0 eV, cell repeated 1×1×1
Crystal: 40 atoms, lattice volume = 959.487 Å³
Co (atom 24 and its equivalents): n₀ = 8.0359, χ₀ = -0.4514 eV⁻¹, χ = -0.1011 eV⁻¹, U = 7.676 eV
Co (atom 25 and its equivalents): n₀ = 8.1739, χ₀ = -0.5109 eV⁻¹, χ = -0.0925 eV⁻¹, U = 8.855 eV
Co (atom 26 and its equivalents): n₀ = 7.2277, χ₀ = -0.0801 eV⁻¹, χ = -0.0608 eV⁻¹, U = 3.974 eV
Co (atom 27 and its equivalents): n₀ = 7.2637, χ₀ = -0.0883 eV⁻¹, χ = -0.0649 eV⁻¹, U = 4.085 eV

Our DFT code, linear response in r²SCAN+U, polymorph S28, in the lowest state of an earlier search, with U in = Co 6.15 eV, cell repeated 1×1×1
Crystal: 40 atoms, lattice volume = 959.487 Å³
Co (atom 24 and its equivalents): n₀ = 7.9475, χ₀ = -0.2750 eV⁻¹, χ = -0.0934 eV⁻¹, U = 7.072 eV
Co (atom 25 and its equivalents): n₀ = 8.1125, χ₀ = -0.3938 eV⁻¹, χ = -0.1031 eV⁻¹, U = 7.162 eV
Co (atom 26 and its equivalents): n₀ = 7.1823, χ₀ = -0.0567 eV⁻¹, χ = -0.0460 eV⁻¹, U = 4.099 eV
Co (atom 27 and its equivalents): n₀ = 7.2090, χ₀ = -0.0631 eV⁻¹, χ = -0.0499 eV⁻¹, U = 4.201 eV

Our DFT code, linear response in r²SCAN+U, polymorph S28, in the lowest state of the search below, with U in = Co 5.63 eV, cell repeated 1×1×1
Crystal: 40 atoms, lattice volume = 959.487 Å³
Co (atom 24 and its equivalents): n₀ = 7.9677, χ₀ = -0.3112 eV⁻¹, χ = -0.0979 eV⁻¹, U = 6.997 eV
Co (atom 25 and its equivalents): n₀ = 8.1554, χ₀ = -0.4496 eV⁻¹, χ = -0.1018 eV⁻¹, U = 7.595 eV
Co (atom 26 and its equivalents): n₀ = 7.1928, χ₀ = -0.0613 eV⁻¹, χ = -0.0489 eV⁻¹, U = 4.143 eV
Co (atom 27 and its equivalents): n₀ = 7.2210, χ₀ = -0.0684 eV⁻¹, χ = -0.0530 eV⁻¹, U = 4.232 eV

U by element, polymorph S28. The U used comes from the state before the last search, as the mean over that element's sites, and the last column is how far it moves when recalculated in that search's lowest state
element  U used (eV)  from             change (eV)
Co       5.63         linear response  0.11

Occupation-matrix control in r²SCAN+U, polymorph S28, Co with 6 electrons on two of the cell's four Co ions, over which the whole cell's energy is shared, while the others start as they last ended: 9 of 9 starts converged (the shell has 5 high-spin fillings), and the lowest 9 are listed
start                         above lowest (eV an ion)  gap (eV)  moments (μB)
↑ xz yz x2-y2 xy, ↓ yz xy     0.0000                    1.81      Co |m| 0.65 to 2.71 Ga |m| 0.00 to 0.10
↑ xz yz x2-y2 xy, ↓ xz xy     0.0000                    1.81      Co |m| 0.65 to 2.71 Ga |m| 0.00 to 0.10
↑ xz yz xy, ↓ xz yz xy        0.0906                    2.77      Co |m| 0.01 to 2.71
↑ yz x2-y2 xy, ↓ yz x2-y2 xy  0.0906                    2.77      Co |m| 0.01 to 2.71
↑ z2 xz yz x2-y2 xy, ↓ x2-y2  0.2655                    0.30      Co |m| 0.66 to 2.71
↑ z2 xz yz x2-y2 xy, ↓ xz     0.2657                    0.30      Co |m| 0.66 to 2.71
↑ z2 xz yz x2-y2 xy, ↓ xy     0.2658                    0.30      Co |m| 0.65 to 2.71
↑ z2 xz yz x2-y2 xy, ↓ yz     0.3254                    0.35      Cl |m| 0.00 to 0.11 Co |m| 0.64 to 2.71
↑ z2 xz yz x2-y2 xy, ↓ z2     0.3264                    0.34      Cl |m| 0.00 to 0.11 Co |m| 0.63 to 2.71

Occupation-matrix control in r²SCAN+U, polymorph S28, Co with 7 electrons on two of the cell's four Co ions, over which the whole cell's energy is shared, while the others start as they last ended: 12 of 12 starts converged (the shell has 10 high-spin fillings), and the lowest 10 are listed
start                            above lowest (eV an ion)  gap (eV)  moments (μB)
↑ z2 xz yz x2-y2 xy, ↓ z2 xy     0.0000                    1.81      Co |m| 0.62 to 2.71 Ga |m| 0.00 to 0.10
↑ z2 xz yz x2-y2 xy, ↓ xz xy     0.0000                    1.81      Co |m| 0.62 to 2.71 Ga |m| 0.00 to 0.10
↑ z2 xz yz x2-y2 xy, ↓ x2-y2 xy  0.0000                    1.81      Co |m| 0.62 to 2.71 Ga |m| 0.00 to 0.10
↑ z2 xz yz x2-y2 xy, ↓ yz x2-y2  0.4589                    1.80      Co |m| 0.60 to 2.74 Ga |m| 0.00 to 0.10
↑ z2 xz yz x2-y2 xy, ↓ z2 yz     0.4593                    1.80      Co |m| 0.61 to 2.74 Ga |m| 0.00 to 0.10
↑ z2 xz yz x2-y2 xy, ↓ z2 x2-y2  0.4648                    1.81      Co |m| 0.61 to 2.77
↑ z2 xz yz x2-y2 xy, ↓ yz xy     0.5558                    1.80      Co |m| 0.61 to 2.70 Ga |m| 0.00 to 0.10
↑ z2 xz yz x2-y2 xy, ↓ z2 xz     0.5622                    1.79      Co |m| 0.62 to 2.75 Ga |m| 0.00 to 0.10
↑ z2 xz yz x2-y2 xy, ↓ xz x2-y2  0.5625                    1.79      Co |m| 0.60 to 2.75 Ga |m| 0.00 to 0.10
↑ z2 xz yz x2-y2 xy, ↓ xz yz     0.7238                    1.79      Co |m| 0.59 to 2.70 Ga |m| 0.00 to 0.10

The routes to the ground state at that U, polymorph S28. Each is named for its start, which the run is free to leave. The fillings tried have the nominal charge's count of electrons, or one within an electron of it. Where none of them beat the state that the search began with, an element's lowest filling is that state's
route                          E (eV)         gap (eV)  moments (μB)
lowest of all                  -92046.0071    1.814     Co +1.13,+0.62,+2.71,+2.64 Ga |m| 0.00 to 0.10
each element's lowest filling  -92046.00698   1.826     Co +1.12,+0.59,+2.71,+2.64 Ga |m| 0.00 to 0.10
Our code's search              -92046.0071    1.814     Co +1.13,+0.62,+2.71,+2.64 Ga |m| 0.00 to 0.10
U-ramping                      not converged            none

Unlike fillings after relaxation of the cell and atoms in r²SCAN+U+D4, polymorph S28. The spin orders are calculated on filling 3
state                      atoms  volume (Å³ an atom)  space group  E (eV)        gap (eV)  moments (μB)
filling 1                  40     25.575               P1           -92050.30445  1.12      Co +1.46,+1.30,+2.73,+2.68 Ga |m| 0.00 to 0.13
filling 2                  40     25.509               P1           -92048.15562  1.1       Co +1.45,+1.29,+0.93,+0.93 Ga |m| 0.00 to 0.13
filling 3 (stopped short)  40     25.678               P1           -92050.38903  0.888     Co +1.99,+1.32,+2.74,+2.67

The same in HSE06+D4, polymorph S28
state      E (eV)        gap (eV)  moments (μB)
filling 3  -91867.88737  1.579     Co +1.98,+0.03,+2.68,+2.61
filling 1  -91868.4351   2.79      Co +0.46,+0.03,+2.68,+2.61
filling 2  -91866.37916  2.373     Co -0.43,+0.00,+0.93,+0.92

The primitive cell to which the supercells and wavevectors below refer, and its spins, polymorph S28
a =  10.5284   0.0455   0.1119  (Å; length 10.529)
b =  -1.2567  10.7104  -0.2387  (Å; length 10.787)
c =  -2.8128  -5.7786   9.1953  (Å; length 11.219)
element  fractional position   moment (μB)
Co       0.6506 0.2769 0.8778  +1.99
Co       0.2936 0.7826 0.0507  +1.32
Co       0.2355 0.3896 0.4211  +2.74
Co       0.9435 0.3905 0.2650  +2.67

Collinear spin orders in r²SCAN+U, polymorph S28: the lowest 14 of 16, each against parallel spins in its own supercell (rows of the matrix on the primitive cell)
supercell    spins     above parallel (meV a primitive cell)  gap (eV)
100/011/002  uududdud  -11.231                                1.05
101/011/002  uduududd  -11.031                                0.99
100/010/001  uuud      -10.950                                0.90
101/011/002  uudddduu  -7.397                                 1.04
100/010/001  uddu      -6.430                                 0.95
101/011/002  uududdud  -4.577                                 1.05
100/010/001  uddd      -4.265                                 0.97
101/011/002  uuuudddd  -1.670                                 1.04
100/010/001  udud      -1.417                                 0.95
100/011/002  uudddduu  -0.118                                 1.03
100/010/001  uudu      -0.013                                 0.90
101/011/002  udddduuu  0.650                                  0.99
101/011/002  udduduud  2.741                                  1.00
100/010/001  uudd      2.825                                  0.92

The order that is called the lowest from here on, polymorph S28
uududdud in 100/011/002

Heisenberg fit, E = −Σ J s·s′ over pairs of unit spins within 7.0 Å, polymorph S28: 16 orders, rms energy 6.681 meV, rms miss of an order that is left out 0.391 meV
pair   distance (Å)  pairs a cell  J (meV)  error (meV)
Co–Co  3.15–3.15     1             -3.402   0.059
Co–Co  4.14–4.14     1             -2.163   0.059
Co–Co  5.95–5.96     2             2.093    0.029
Co–Co  6.58–6.58     1             -0.690   0.058
Co–Co  6.73–6.73     1             0.571    0.058
Co–Co  6.95–6.95     1             0.135    0.063

Our DFT code, HSE06, polymorph S28, the lowest order, run in supercell 100/011/002
Crystal: 80 atoms, lattice volume = 2054.205 Å³
Magnetization: 0.0000 μB (392.0000 up, 392.0000 down)
Absolute magnetization: 16.7985 μB (∫|ρ↑−ρ↓|, with the PAW one-centre terms)
E sigma→0 (E₀):  -183718.379186 eV

Our DFT code, HSE06, polymorph S28, a rival (uuud in 100/010/001), run in supercell 100/011/002
Crystal: 80 atoms, lattice volume = 2054.205 Å³
Magnetization: 4.0000 μB (394.0000 up, 390.0000 down)
Absolute magnetization: 16.8601 μB (∫|ρ↑−ρ↓|, with the PAW one-centre terms)
E sigma→0 (E₀):  -183718.370050 eV

That rival above the lowest order, polymorph S28. It is the closest among the orders that fit one supercell with the lowest, kept their moments before the hybrid and differ from it in the fitted pairs' alignments. The hybrid's difference is rounded to a hundredth of a meV
functional  meV a primitive cell
r²SCAN+U    0.281
HSE06       4.570
other orders that lie below that rival in r²SCAN+U and weren't run in HSE06: 1, the nearest within 0.199 meV of the lowest
in the hybrid's run of the lowest order and of the rival, some moments turned over or changed size, so its difference can't be relied on to rank these two orders

Classical Monte Carlo on the fitted couplings, without anisotropy, polymorph S28. The order parameter m is the root of the spins' share in their strongest wavevector, and the other columns are the largest cell's. χ is from the net moment's mean square with nothing subtracted, so in a cell with a net moment it grows with the cell
T (K)  m, 576 spins  m, 1536 spins  m, 4000 spins  C (k_B a spin)  χ (μB/T a spin)  net moment / saturation  wavevector
1.3    0.866         0.858          0.848          1.04            0.175            0.007                    0 0.5 0.5
1.73   0.819         0.815          0.808          0.83            0.161            0.007                    0 0.5 0.5
2.13   0.766         0.776          0.763          1.02            0.163            0.008                    0 0.5 0.5
2.83   0.707         0.684          0.678          1.05            0.141            0.009                    0 0.5 0.5
3.76   0.554         0.590          0.548          0.97            0.163            0.011                    0 0.5 0.5
4.98   0.400         0.288          0.211          0.98            0.212            0.014                    0.1 0.6 0.4
6.16   0.287         0.208          0.146          1.08            0.147            0.013                    0.1 0.5 0.5
8.18   0.242         0.163          0.109          0.92            0.119            0.014                    0 0.4 0.6
10.1   0.214         0.142          0.095          0.84            0.102            0.014                    0.2 0.6 0.4

Peaks in that Monte Carlo, polymorph S28
spins  peak of m's variance (K)  maximum of smoothed C (K)  its height (k_B a spin)
576    4.51                      4.64                       1.12
1536   4.32                      5.35                       1.15
4000   4.2                       4.33                       1.24
peak of m's variance for 8 sets of couplings drawn from the fit's errors, each cooled through half as many temperatures, 576 spins (K): 2.77, 4.35, 4.92, 3.75, 4.78, 3.58, 1.43, 2.64
their standard deviation (K): 1.2
m at the lowest temperature (0.64 K), from the smallest cell to the largest: 0.932, 0.927, 0.924
the largest cell's strongest wavevector at the 28 temperatures below the peak: 0 0.5 0.5 at 28
its highest m there: 0.924

The lowest order after its own relaxation in r²SCAN+U+D4, polymorph S28. A supercell has its own k-mesh, so this energy doesn't compare with the primitive cell's
state                         atoms  volume (Å³ an atom)  space group  E (eV)         gap (eV)  moments (μB)
lowest order (stopped short)  80     25.655               P1           -184100.81695  1.06      Co +1.99,+1.32,-2.73,+2.67,-1.99,-1.32,+2.73,-2.67



Our DFT code, the lowest of the runs with spin–orbit coupling, polymorph S28. Fully relativistic potentials give this energy a zero of its own.
  R²SCAN+U gives a shell that isn't half full too little orbital moment, in an f shell by several times, so its orbital and total
  moments here are unreliable
Magnetization: |M| = 1.9990 μB,  M = (-0.0013, +1.4137, +1.4134) μB
E sigma→0 (E₀):  -184005.551863 eV
--- Hubbard shell moments (per corrected site; Tr N in electrons; μ in μ_B) ---
  shell 0 (Co): Tr N=7.6296  μ_S=(+0.0001, +1.4414, +1.4421)  μ_L=(-0.0029, +0.0584, +0.0715)  μ=(-0.0027, +1.4997, +1.5136)
  shell 1 (Co): Tr N=7.9217  μ_S=(+0.0003, +0.9595, +0.9594)  μ_L=(-0.0010, +0.0439, +0.0430)  μ=(-0.0007, +1.0034, +1.0024)
  shell 2 (Co): Tr N=7.1807  μ_S=(+0.0000, -1.9760, -1.9761)  μ_L=(+0.0013, -0.0693, -0.0721)  μ=(+0.0014, -2.0452, -2.0482)
  shell 3 (Co): Tr N=7.1985  μ_S=(+0.0001, +1.9619, +1.9619)  μ_L=(+0.0041, +0.0674, +0.0701)  μ=(+0.0042, +2.0293, +2.0320)
  shell 4 (Co): Tr N=7.8327  μ_S=(-0.0000, -1.1393, -1.1401)  μ_L=(+0.0007, -0.0495, -0.0492)  μ=(+0.0007, -1.1888, -1.1893)
  (the other shells' lines are left out)

Our DFT code, high-frequency dielectric response in HSE06, polymorph S28
The run left the spins that it started with, so it sets no share of exact exchange, and the final method is HSE06+D4.


The lowest order's own cell after that relaxation, and its moments over 0.3 μB, polymorph S28. Some moments turned over or were lost in that relaxation, so this is no longer the lowest order
a =  10.3901   0.0331   0.0712  (Å; length 10.390)
b =  -4.0550   4.9111   8.8299  (Å; length 10.887)
c =  -1.5513 -16.2104   9.1849  (Å; length 18.696)
element  fractional position   moment (μB)
Co       0.6611 0.5790 0.3060  +1.87
Co       0.2352 0.4037 0.0176  -2.64
Co       0.9427 0.3243 0.9388  +2.57
Co       0.6611 0.0790 0.8060  -1.87
Co       0.2352 0.9037 0.5176  +2.64
Co       0.9427 0.8243 0.4388  -2.57

Our DFT code, HSE06+D4, polymorph S28: the lowest order once more, with slower mixing and whole bands filled, since none of the final hybrid runs ended in it. It is on the structure that r²SCAN+U+D4 relaxed, at 500 eV and on a 2×1×1 k-mesh
Crystal: 80 atoms, lattice volume = 2052.407 Å³
Magnetization: 0.0000 μB (392.0000 up, 392.0000 down)
Absolute magnetization: 16.8015 μB (∫|ρ↑−ρ↓|, with the PAW one-centre terms)
E sigma→0 (E₀):  -183735.727540 eV
gap on that mesh (eV): 1.720
element  moment in r²SCAN+U (μB)  in HSE06 (μB)
Co       +1.99                    +1.98
Co       +1.32                    +0.01
Co       -2.73                    -2.67
Co       +2.67                    +2.59
Co       -1.99                    -1.98
Co       -1.32                    -0.01
Co       +2.73                    +2.67
Co       -2.67                    -2.59
runs in which some moments turned over or changed size, to under a third, and which so ended in another state than they started in: this one

Starting structure, polymorph S48, as r²SCAN+rVV10 relaxed it
atoms  volume (Å³ an atom)
30     24.111

Our DFT code, linear response in r²SCAN+U, polymorph S48, in a first state, with U in = Co 4.0 eV, cell repeated 1×1×1
Crystal: 30 atoms, lattice volume = 723.345 Å³
Co (atom 18 and its equivalents): n₀ = 8.1822, χ₀ = -0.5118 eV⁻¹, χ = -0.0956 eV⁻¹, U = 8.505 eV
Co (atom 19 and its equivalents): n₀ = 7.2266, χ₀ = -0.0750 eV⁻¹, χ = -0.0570 eV⁻¹, U = 4.204 eV
Co (atom 20 and its equivalents): n₀ = 7.2351, χ₀ = -0.0764 eV⁻¹, χ = -0.0577 eV⁻¹, U = 4.255 eV

Our DFT code, linear response in r²SCAN+U, polymorph S48, in the lowest state of the search below, with U in = Co 5.65 eV, cell repeated 1×1×1
Crystal: 30 atoms, lattice volume = 723.345 Å³
Co (atom 18 and its equivalents): n₀ = 8.1900, χ₀ = -0.4672 eV⁻¹, χ = -0.0990 eV⁻¹, U = 7.963 eV
Co (atom 19 and its equivalents): n₀ = 7.1888, χ₀ = -0.0578 eV⁻¹, χ = -0.0468 eV⁻¹, U = 4.045 eV
Co (atom 20 and its equivalents): n₀ = 7.1974, χ₀ = -0.0594 eV⁻¹, χ = -0.0478 eV⁻¹, U = 4.103 eV

U by element, polymorph S48. The U used comes from the state before the last search, as the mean over that element's sites, and the last column is how far it moves when recalculated in that search's lowest state
element  U used (eV)  from             change (eV)
Co       5.65         linear response  -0.28

Occupation-matrix control in r²SCAN+U, polymorph S48, Co with 6 electrons on one of the cell's three Co ions, over which the whole cell's energy is shared, while the others start as they last ended: 9 of 9 starts converged (the shell has 5 high-spin fillings), and the lowest 9 are listed
start                         above lowest (eV an ion)  gap (eV)  moments (μB)
↑ z2 xz yz x2-y2 xy, ↓ xy     0.0000                    2.81      Co |m| 0.45 to 2.74
↑ z2 xz yz x2-y2 xy, ↓ xz     0.0000                    2.81      Co |m| 0.45 to 2.74
↑ xz yz x2-y2 xy, ↓ yz xy     0.0000                    2.80      Co |m| 0.46 to 2.74
↑ xz yz x2-y2 xy, ↓ xz yz     0.0000                    2.80      Co |m| 0.45 to 2.74
↑ z2 xz yz x2-y2 xy, ↓ yz     0.0001                    2.80      Co |m| 0.46 to 2.74
↑ z2 xz yz x2-y2 xy, ↓ x2-y2  0.0004                    2.78      Co |m| 0.50 to 2.74
↑ z2 xz yz x2-y2 xy, ↓ z2     0.0004                    2.78      Co |m| 0.51 to 2.74
↑ xz yz xy, ↓ xz yz xy        0.0021                    3.02      Co |m| 0.00 to 2.74
↑ yz x2-y2 xy, ↓ yz x2-y2 xy  0.0021                    3.02      Co |m| 0.00 to 2.74

Occupation-matrix control in r²SCAN+U, polymorph S48, Co with 7 electrons on two of the cell's three Co ions, over which the whole cell's energy is shared, while the others start as they last ended: 12 of 12 starts converged (the shell has 10 high-spin fillings), and the lowest 10 are listed
start                            above lowest (eV an ion)  gap (eV)  moments (μB)
↑ z2 xz yz x2-y2 xy, ↓ x2-y2 xy  0.0000                    2.81      Co |m| 0.43 to 2.74
↑ z2 xz yz x2-y2 xy, ↓ yz xy     0.1997                    2.83      Co |m| 0.39 to 2.74
↑ z2 xz yz x2-y2 xy, ↓ xz yz     0.2147                    2.83      Co |m| 0.39 to 2.73
↑ z2 xz yz x2-y2 xy, ↓ xz xy     0.2237                    2.80      Co |m| 0.42 to 2.74
↑ z2 xz yz x2-y2 xy, ↓ z2 yz     0.5317                    2.82      Co |m| 0.40 to 2.77
↑ z2 xz yz x2-y2 xy, ↓ yz x2-y2  0.5318                    2.83      Co |m| 0.39 to 2.77
↑ z2 xz yz x2-y2 xy, ↓ z2 xy     0.5514                    2.73      Co |m| 0.49 to 2.77
↑ z2 xz yz x2-y2 xy, ↓ z2 xz     0.5586                    2.80      Co |m| 0.46 to 2.77
↑ z2 xz yz x2-y2 xy, ↓ xz x2-y2  0.5587                    2.80      Co |m| 0.46 to 2.77
↑ z2 xz yz xy, ↓ xz yz xy        1.0224                    2.14      Co |m| 0.41 to 0.94

Our DFT code, U-ramping in r²SCAN+U, polymorph S48 (some columns)
ramp step   1: up U = 0.0000 eV  F+E_penalty+E_count = -69040.88621714 eV  (n_scf = 72, accepted)
ramp step   2: up U = 0.2500 eV  F+E_penalty+E_count = -69040.61178719 eV  (n_scf = 26, accepted)
ramp step   3: up U = 0.5000 eV  F+E_penalty+E_count = -69040.34032880 eV  (n_scf = 24, accepted)
ramp step   4: up U = 1.0000 eV  F+E_penalty+E_count = -69039.80596335 eV  (n_scf = 31, accepted)
ramp step   5: up U = 1.5000 eV  F+E_penalty+E_count = -69039.28253097 eV  (n_scf = 32, accepted)
ramp step   6: up U = 2.2500 eV  F+E_penalty+E_count = -69038.51691920 eV  (n_scf = 39, accepted)
ramp step   7: up U = 3.0000 eV  F+E_penalty+E_count = -69037.77367713 eV  (n_scf = 39, accepted)
ramp step   8: up U = 3.7500 eV  F+E_penalty+E_count = -69037.05174629 eV  (n_scf = 41, accepted)
ramp step   9: up U = 4.5000 eV  F+E_penalty+E_count = -69036.35014204 eV  (n_scf = 43, accepted)
ramp step  10: up U = 5.2500 eV  F+E_penalty+E_count = -69035.66790639 eV  (n_scf = 52, accepted)
ramp step  11: up U = 5.6500 eV  F+E_penalty+E_count = -69035.31162775 eV  (n_scf = 58, accepted)

The routes to the ground state at that U, polymorph S48. Each is named for its start, which the run is free to leave. The fillings tried have the nominal charge's count of electrons, or one within an electron of it. Where none of them beat the state that the search began with, an element's lowest filling is that state's
route                          E (eV)        gap (eV)  moments (μB)
lowest of all                  -69035.3174   2.786     Co +0.45,-2.74,+2.74
each element's lowest filling  -69035.31347  2.829     Co +0.39,+2.74,+2.74
Our code's search              -69035.3174   2.786     Co +0.45,-2.74,+2.74
U-ramping                      -69035.31163  3.004     Co -0.01,+2.74,+2.74

Unlike fillings after relaxation of the cell and atoms in r²SCAN+U+D4, polymorph S48. The spin orders are calculated on filling 1
state      atoms  volume (Å³ an atom)  space group  E (eV)        gap (eV)  moments (μB)
filling 1  30     24.544               P1           -69038.29536  3.07      Co -0.01,+2.77,+2.76
filling 2  30     24.493               P1           -69037.90864  2.989     Co -0.00,+2.74,+2.73
filling 3  30     24.403               P1           -69036.25081  2.163     Co +0.03,+0.96,+0.95

The same in HSE06+D4, polymorph S48
state      E (eV)        gap (eV)  moments (μB)
filling 1  -68902.1636   3.208     Co +0.01,+2.70,+2.70
filling 2  -68902.14445  3.195     Co +0.00,+2.70,+2.69
filling 3  -68900.24641  2.476     Co -0.01,+0.93,+0.92

The primitive cell to which the supercells and wavevectors below refer, and its spins, polymorph S48
a =   9.1837   0.0204   0.0241  (Å; length 9.184)
b =   3.9819   8.6264   0.0036  (Å; length 9.501)
c =   3.1583  -1.3139   9.3133  (Å; length 9.922)
element  fractional position   moment (μB)
Co       0.1974 0.7046 0.5640  +2.77
Co       0.4148 0.2722 0.2487  +2.76
The search's lowest state had opposed moments. At least one of them, on Co, is too small in this relaxed state to count among these spins, so every order below may lie above a state that keeps it.

Collinear spin orders in r²SCAN+U, polymorph S48: the lowest 14 of 14, each against parallel spins in its own supercell (rows of the matrix on the primitive cell)
supercell    spins  above parallel (meV a primitive cell)  gap (eV)
100/010/002  uddu   -1.913                                 3.11
100/010/001  ud     -1.903                                 3.10
110/020/001  uddu   -1.827                                 3.10
101/011/002  uddu   -1.827                                 3.08
101/010/002  uddu   -1.822                                 3.11
200/010/001  uddu   -1.815                                 3.12
100/011/002  uddu   -1.782                                 3.11
100/020/001  uddu   -1.773                                 3.12
200/010/001  uudd   -0.148                                 3.12
100/020/001  uudd   -0.147                                 3.12
100/011/002  uudd   -0.133                                 3.12
100/010/002  uudd   -0.004                                 3.12
110/020/001  uudd   0.041                                  3.10
101/011/002  uudd   0.043                                  3.11

The order that is called the lowest from here on, polymorph S48
ud in 100/010/001
It lies 0.010 meV a primitive cell above uddu in 100/010/002, and is taken because a near-tie goes to the earlier supercell in a fixed list, and to parallel spins.

Heisenberg fit, E = −Σ J s·s′ over pairs of unit spins within 8.92 Å, polymorph S48: 14 orders, rms energy 1.388 meV, rms miss of an order that is left out 0.056 meV
pair   distance (Å)  pairs a cell  J (meV)  error (meV)
Co–Co  4.48–4.48     1             -0.892   0.013
Co–Co  6.89–6.89     1             -0.015   0.012
Co–Co  8.00–8.00     1             -0.006   0.011
Co–Co  8.25–8.25     1             0.005    0.012
Co–Co  8.48–8.48     1             -0.033   0.011

Our DFT code, HSE06, polymorph S48, the lowest order, run in supercell 100/010/002
Crystal: 60 atoms, lattice volume = 1472.662 Å³
Magnetization: 0.0000 μB (294.0000 up, 294.0000 down)
Absolute magnetization: 12.2171 μB (∫|ρ↑−ρ↓|, with the PAW one-centre terms)
E sigma→0 (E₀):  -137790.349369 eV

Our DFT code, HSE06, polymorph S48, a rival (uddu in 100/010/002), run in supercell 100/010/002
Crystal: 60 atoms, lattice volume = 1472.662 Å³
Magnetization: 0.0000 μB (294.0000 up, 294.0000 down)
Absolute magnetization: 12.2185 μB (∫|ρ↑−ρ↓|, with the PAW one-centre terms)
E sigma→0 (E₀):  -137790.349320 eV

That rival above the lowest order, polymorph S48. It is the closest among the orders that fit one supercell with the lowest, kept their moments before the hybrid and differ from it in the fitted pairs' alignments. The hybrid's difference is rounded to a hundredth of a meV
functional  meV a primitive cell
r²SCAN+U    -0.010
HSE06       0.020

Classical Monte Carlo on the fitted couplings, without anisotropy, polymorph S48. The order parameter m is the root of the spins' share in their strongest wavevector, and the other columns are the largest cell's. χ is from the net moment's mean square with nothing subtracted, so in a cell with a net moment it grows with the cell
T (K)   m, 432 spins  m, 1280 spins  m, 4032 spins  C (k_B a spin)  χ (μB/T a spin)  net moment / saturation  wavevector
0.0736  0.818         0.837          0.801          1.00            0.281            0.002                    0 0 0
0.0977  0.766         0.652          0.744          1.01            0.235            0.002                    0 0 0
0.13    0.671         0.689          0.600          1.21            0.209            0.002                    0 0 0
0.172   0.503         0.459          0.560          1.29            0.199            0.002                    0 0 0
0.228   0.359         0.251          0.181          1.08            0.169            0.002                    0 0 0.167
0.303   0.280         0.169          0.111          0.86            0.17             0.002                    0 0 0.417
0.402   0.210         0.138          0.087          0.69            0.168            0.003                    0 0.083 0.833

Peaks in that Monte Carlo, polymorph S48
spins  peak of m's variance (K)  maximum of smoothed C (K)  its height (k_B a spin)
432    0.15                      0.198                      1.24
1280   0.17                      0.172                      1.25
4032   0.19                      0.198                      1.30
peak of m's variance for 8 sets of couplings drawn from the fit's errors, each cooled through half as many temperatures, 432 spins (K): 0.19, 0.31, 0.28, 0.26, 0.3, 0.42, 0.24, 0.18
their standard deviation (K): 0.08
m at the lowest temperature (0.0736 K), from the smallest cell to the largest: 0.818, 0.837, 0.801
the largest cell's strongest wavevector at the 14 temperatures below the peak: 0 0 0 at 14
its highest m there: 0.826

The lowest order after its own relaxation in r²SCAN+U+D4, polymorph S48
state         atoms  volume (Å³ an atom)  space group  E (eV)        gap (eV)  moments (μB)
lowest order  30     24.544               P1           -69038.29729  3.073     Co +0.03,+2.77,-2.76



Our DFT code, the lowest of the runs with spin–orbit coupling, polymorph S48. Fully relativistic potentials give this energy a zero of its own.
  R²SCAN+U gives a shell that isn't half full too little orbital moment, in an f shell by several times, so its orbital and total
  moments here are unreliable
Magnetization: |M| = 3.9972 μB,  M = (+0.0075, +0.0070, +3.9971) μB
E sigma→0 (E₀):  -69001.497155 eV
--- Hubbard shell moments (per corrected site; Tr N in electrons; μ in μ_B) ---
  shell 0 (Co): Tr N=8.1592  μ_S=(-0.0000, -0.0000, +0.6168)  μ_L=(-0.0002, +0.0014, +0.0318)  μ=(-0.0002, +0.0013, +0.6486)
  shell 1 (Co): Tr N=7.2488  μ_S=(+0.0061, +0.0055, +0.9460)  μ_L=(+0.0094, +0.0125, +0.0091)  μ=(+0.0155, +0.0180, +0.9551)
  shell 2 (Co): Tr N=7.1805  μ_S=(+0.0000, -0.0000, +2.7990)  μ_L=(-0.0004, +0.0001, +0.0979)  μ=(-0.0004, +0.0001, +2.8969)

Our DFT code, high-frequency dielectric tensor by linear response in HSE06, polymorph S48, and the hybrid's share of exact exchange
  3.693   -0.056    0.022
 -0.057    3.699   -0.050
  0.022   -0.050    3.954
3 / trace = 3 / 11.346 = 0.264
Our DFT code warned that the k-mesh looks too coarse for this response.

On the structure relaxed in r2SCAN+EpsX+D4, polymorph S48 (30 atoms, P1, 24.136 Å³ an atom). The gaps are between the points of a coarse k-mesh, and so are upper limits
method and order                E (eV)        gap (eV)  net moment (μB)  moments (μB)
r2SCAN+EpsX+D4, lowest order    -69024.6424   4.726     0.0              Co -0.01,+2.73,-2.73
r2SCAN+EpsX+D4, parallel spins  -69024.63894  4.726     6.0              Co +0.00,+2.73,+2.73
HSE06+D4, lowest order          -68902.21018  3.279     0.0              Co -0.01,+2.68,-2.68

The lowest order's own cell after that relaxation, and its moments over 0.3 μB, polymorph S48
a =   9.1288   0.0171   0.0129  (Å; length 9.129)
b =   3.9552   8.5768  -0.0169  (Å; length 9.445)
c =   3.1287  -1.3246   9.2638  (Å; length 9.867)
element  fractional position   moment (μB)
Co       0.1973 0.7046 0.5638  +2.73
Co       0.4145 0.2727 0.2485  -2.73
